# Phonons of S in DFT: Mn2Si3S9O

Calculated with VASP (r²SCAN+rVV10) and phonopy.

## The displacements

| Run | Atom | Displacement (Å) | Energy above the undisplaced cell (meV) | Restoring force over displacement (eV/Å²) | Electronic steps |
| --- | --- | --- | --- | --- | --- |
| 1 | S 1 | 0.0000 −0.0200 0.0000 | 2.38 | 12.169 | 10 |
| 2 | S 1 | 0.0000 0.0093 0.0177 | 2.12 | 9.757 | 10 |
| 3 | S 1 | −0.0185 0.0076 0.0000 | 2.53 | 8.665 | 10 |
| 4 | S 25 | 0.0000 −0.0200 0.0000 | 1.25 | 4.267 | 10 |
| 5 | S 25 | 0.0000 0.0093 0.0177 | 0.94 | 7.989 | 10 |
| 6 | S 25 | −0.0185 0.0076 0.0000 | 1.50 | 11.451 | 10 |
| 7 | S 49 | 0.0000 −0.0200 0.0000 | 2.10 | 11.858 | 10 |
| 8 | S 49 | 0.0000 0.0093 0.0177 | 2.83 | 12.645 | 10 |
| 9 | S 49 | −0.0185 0.0076 0.0000 | 1.82 | 7.383 | 10 |
| 10 | S 73 | 0.0000 −0.0200 0.0000 | 2.08 | 8.909 | 10 |
| 11 | S 73 | 0.0000 0.0093 0.0177 | 2.42 | 11.146 | 10 |
| 12 | S 73 | −0.0185 0.0076 0.0000 | 1.60 | 10.248 | 10 |
| 13 | S 1 | 0.0000 0.0200 0.0000 | 2.72 | 13.330 | 10 |
| 14 | S 1 | 0.0000 −0.0093 −0.0177 | 1.76 | 9.644 | 10 |
| 15 | S 1 | 0.0185 −0.0076 0.0000 | 0.89 | 8.449 | 10 |
| 16 | S 25 | 0.0000 0.0200 0.0000 | 0.47 | 4.284 | 10 |
| 17 | S 25 | 0.0000 −0.0093 −0.0177 | 2.21 | 7.741 | 10 |
| 18 | S 25 | 0.0185 −0.0076 0.0000 | 3.16 | 11.824 | 10 |
| 19 | S 49 | 0.0000 0.0200 0.0000 | 2.74 | 12.373 | 10 |
| 20 | S 49 | 0.0000 −0.0093 −0.0177 | 2.10 | 11.998 | 10 |
| 21 | S 49 | 0.0185 −0.0076 0.0000 | 1.14 | 7.384 | 10 |
| 22 | S 73 | 0.0000 0.0200 0.0000 | 1.42 | 8.578 | 10 |
| 23 | S 73 | 0.0000 −0.0093 −0.0177 | 2.23 | 12.096 | 10 |
| 24 | S 73 | 0.0185 −0.0076 0.0000 | 2.55 | 10.490 | 10 |

## The run that the report quotes

```
DAV:   4    -0.751072432969E+03    0.43281E-02   -0.47581E-02   880   0.316E-01    0.316E-01
DAV:   5    -0.751072545627E+03   -0.11266E-03   -0.36043E-03  1016   0.864E-02    0.217E-01
DAV:   6    -0.751072560455E+03   -0.14828E-04   -0.36529E-04   904   0.301E-02    0.656E-02
DAV:   7    -0.751072609227E+03   -0.48772E-04   -0.11584E-04   872   0.169E-02    0.263E-02
DAV:   8    -0.751072602268E+03    0.69590E-05   -0.16264E-05   864   0.632E-03    0.823E-03
DAV:   9    -0.751072606878E+03   -0.46100E-05   -0.41586E-06   520   0.328E-03    0.393E-03
DAV:  10    -0.751072606124E+03    0.75372E-06   -0.12191E-06   496   0.201E-03
   1 F= -.75107261E+03 E0= -.75107261E+03  d E =-.268267E-12
```

```
  FREE ENERGIE OF THE ION-ELECTRON SYSTEM (eV)
  ---------------------------------------------------
  free  energy   TOTEN  =      -751.07260612 eV

  energy  without entropy=     -751.07260612  energy(sigma->0) =     -751.07260612
 POSITION                                       TOTAL-FORCE (eV/Angst)
 -----------------------------------------------------------------------------------
    -13.13340      2.19591      7.91105         0.023789     -0.271381     -0.030605
     -7.96169     -4.18365      7.91105         0.041879     -0.004951     -0.007374
     -2.78998      2.17591      7.91105         0.041954     -0.004941     -0.007556
    -13.13340      4.18365      4.27511         0.042022      0.005241      0.006232
     -7.96169     -2.17591      4.27511         0.041765      0.004722      0.007491
     -2.78998     -8.53548      4.27511         0.041763      0.004716      0.007491
    -12.72516      2.17591      4.27511        -0.041399     -0.004799      0.007628
     -7.55345     -4.18365      4.27511        -0.041739     -0.004481      0.007520
     -2.38173      2.17591      4.27511        -0.041761     -0.004637      0.007579
    -12.72516      4.18365      7.91105        -0.058335      0.222588     -0.020951
     -7.55345     -2.17591      7.91105        -0.041862      0.004877     -0.007457
     -2.38173      4.18365      7.91105        -0.042052      0.004798     -0.007474
    -10.13930      1.00387     10.36820        -0.042809      0.004915      0.006753
     -4.96759      7.36343     10.36820        -0.041858      0.004997      0.007517
    -15.31101      7.36343     10.36820        -0.041713      0.005423      0.007570
    -15.31101     -1.00387      1.81797        -0.041643     -0.004865     -0.007608
    -10.13930     -7.36343      1.81797        -0.041755     -0.004728     -0.007495
     -4.96759     -1.00387      1.81797        -0.041817     -0.004737     -0.007488
     -0.20412     -5.35569      1.81797         0.041720      0.004506     -0.007434
    -10.54755     -5.35569      1.81797         0.041852      0.004503     -0.007453
     -5.37583      1.00387      1.81797         0.041831      0.004571     -0.007558
    -10.54755     -1.00387     10.36820         0.042093     -0.005634      0.007449
     -5.37583      5.35569     10.36820         0.041869     -0.004782      0.007366
     -0.20412     -1.00387     10.36820         0.042449     -0.005641      0.006652
    -14.67997      1.80073      9.21433        -0.050322      0.040957      0.046674
     -9.50826      8.16029      9.21433        -0.035608      0.019602      0.026664
     -4.33655      1.80073      9.21433        -0.035748      0.019568      0.026713
    -14.67997      4.55883      2.97184        -0.036468     -0.019218     -0.026783
     -9.50826     -1.80073      2.97184        -0.035857     -0.019604     -0.026665
     -4.33655     -8.16029      2.97184        -0.035945     -0.019614     -0.026789
    -11.17859      1.80073      2.97184         0.035987      0.019297     -0.026668
     -6.00688     -4.55883      2.97184         0.035890      0.019322     -0.026859
     -0.83516      1.80073      2.97184         0.035895      0.019356     -0.026605
    -11.17859      4.55883      9.21433         0.081816     -0.006907      0.065661
     -6.00688     -1.80073      9.21433         0.035887     -0.019961      0.026652
     -0.83516      4.55883      9.21433         0.036194     -0.019652      0.026637
     -8.59273      1.37905      9.06492         0.035728     -0.019068     -0.026878
     -3.42102     -4.98051      9.06492         0.035855     -0.019406     -0.026595
    -13.76444      7.73862      9.06492         0.035443     -0.018968     -0.026327
    -13.76444     -1.37905      3.12124         0.035940      0.019754      0.026230
     -8.59273      4.98051      3.12124         0.035778      0.019675      0.026634
     -3.42102     -1.37905      3.12124         0.035920      0.019693      0.026797
     -1.75069     -4.98051      3.12124        -0.035954     -0.019248      0.026803
    -12.09412     -4.98051      3.12124        -0.035894     -0.019285      0.026664
     -6.92240      1.37905      3.12124        -0.035909     -0.019406      0.026902
    -12.09412     -1.37905      9.06492        -0.035534      0.022669     -0.027125
     -6.92240      4.98051      9.06492        -0.035980      0.019863     -0.026602
     -1.75069     -1.37905      9.06492        -0.036567      0.020163     -0.026646
    -13.87594      1.16466     10.99407         0.020044     -0.006253     -0.029928
     -8.70422      7.52422     10.99407         0.012460     -0.014518     -0.011005
     -3.53251      1.16466     10.99407         0.012599     -0.014411     -0.010779
     -3.53252     -7.52423      1.19210         0.012484      0.014798      0.010761
    -13.87594      5.19490      1.19210         0.012922      0.014474      0.010826
     -8.70423     -1.16467      1.19210         0.012638      0.014697      0.010650
    -11.98262      1.16466      1.19210        -0.012782     -0.014356      0.010628
     -6.81091     -5.19491      1.19210        -0.012470     -0.014315      0.010843
     -1.63920      1.16466      1.19210        -0.012585     -0.014058      0.010704
     -6.81091     -1.16467     10.99407        -0.012473      0.014562     -0.010795
     -1.63919      5.19490     10.99407        -0.012591      0.014592     -0.010676
    -11.98262      5.19490     10.99407        -0.011402      0.013288     -0.015073
     -9.39677      2.01512      7.28518        -0.011720      0.014096      0.010877
     -4.22506     -4.34444      7.28518        -0.012590      0.014386      0.010813
    -14.56848      8.37469      7.28518        -0.012457      0.014146      0.010777
    -14.56847     -2.01512      4.90098        -0.012084     -0.012880     -0.010079
     -9.39676      4.34445      4.90098        -0.012264     -0.014890     -0.010846
     -4.22505     -2.01512      4.90098        -0.012602     -0.014771     -0.010687
     -0.94666     -4.34444      4.90098         0.012357      0.014595     -0.010929
    -11.29008     -4.34444      4.90098         0.011982      0.013697     -0.010668
     -6.11837      2.01512      4.90098         0.012540      0.014334     -0.010868
    -11.29009     -2.01512      7.28518         0.012723     -0.014664      0.010614
     -6.11837      4.34445      7.28518         0.012468     -0.014580      0.010757
     -0.94666     -2.01512      7.28518         0.012624     -0.014345      0.011624
    -13.85480     -3.62687      0.13317        -0.025002      0.012958     -0.012752
     -8.68309      2.73270      0.13317        -0.018709      0.015594     -0.016721
     -3.51138     -3.62687      0.13317        -0.018735      0.015593     -0.016752
     -8.68309      3.62687     12.05300        -0.018482     -0.015415      0.016592
     -3.51138     -2.73269     12.05300        -0.018382     -0.015464      0.016870
    -13.85480      9.98644     12.05300        -0.018618     -0.015523      0.016691
    -12.00376      9.09226     12.05300         0.018847      0.015811      0.016635
     -6.83204      2.73270     12.05300         0.018658      0.015609      0.016778
     -1.66033     -3.62687     12.05300         0.018462      0.015508      0.016449
     -1.66034     -2.73269      0.13317         0.018896     -0.015621     -0.016654
    -12.00376     -2.73269      0.13317         0.018477     -0.014810     -0.021291
     -6.83205     -9.09226      0.13317         0.018887     -0.015572     -0.016641
     -9.41790      0.44708      5.95991         0.018135     -0.015494      0.016818
     -4.24619     -5.91248      5.95991         0.018705     -0.015565      0.016717
    -14.58961      6.80665      5.95991         0.018096     -0.015053      0.016202
    -14.58962     -0.44709      6.22625         0.019399      0.017350     -0.013237
     -9.41790      5.91247      6.22625         0.018678      0.015162     -0.016631
     -4.24619     -0.44709      6.22625         0.018638      0.015452     -0.016686
     -0.92552     -5.91248      6.22625        -0.018592     -0.015852     -0.017126
    -11.26895      6.80665      6.22625        -0.018054     -0.014439     -0.016509
     -6.09724      0.44708      6.22625        -0.018766     -0.015654     -0.016736
    -11.26894     -0.44709      5.95991        -0.019423      0.016438      0.018228
     -6.09723     -6.80665      5.95991        -0.018888      0.015524      0.016653
     -0.92552     -0.44709      5.95991        -0.018835      0.015974      0.016277
 -----------------------------------------------------------------------------------
    total drift:                               -0.000094      0.000098      0.000091
```

## Frequencies at the wave vectors that the supercell holds, in THz

(−0.333, 0.333, −0.333): 0.83 0.90 1.15 1.16 1.17 1.26 1.31 1.35 1.38 1.45 1.53 1.56 1.72 1.74 1.74 1.77 1.79 1.90 1.96 2.02 2.02 2.05 2.30 2.39 2.41 2.53 2.62 2.62 2.63 2.71 2.72 2.87 4.27 4.34 4.51 4.56 4.56 4.57 4.73 4.79 5.60 5.70 5.71 5.81 5.86 5.93 5.98 6.08 6.53 6.56 6.67 6.73 7.07 7.08 7.11 7.17 7.26 7.36 7.54 7.56 7.61 7.70 7.72 7.74 11.06 11.09 11.10 11.10 11.97 11.98 12.01 12.01 12.10 12.11 12.12 12.17 13.76 13.79 13.82 13.83 13.84 13.86 13.87 13.87 14.00 14.00 14.01 14.02 14.09 14.09 14.16 14.18 14.27 14.28 14.32 14.34
